# A pull to the peak of the stress for S1: K4CrIr2O8

Its self-consistent runs, the preliminary ones and those for corrections included. Energies and band edges depend on the cutoff and k-points, and different programs and functionals share no zero. A gap that is reported also takes in k-points off these meshes
| Program | Functional | Cutoff (eV) | Cell | Å³/atom | k-points | Energy (eV) | Band edges on its mesh (eV) | Pressure (GPa) | Largest force (eV/Å) |
| --- | --- | --- | --- | --- | --- | --- | --- | --- | --- |
| Our DFT code | r2scan+rvv10 (spin) | 500 | K8Cr2Ir4O16 | 17.651 | 13 | −75978.69231 |  | −0.274 | 0.7822 |
| Our DFT code | r2scan+rvv10 (spin) | 500 | K8Cr2Ir4O16 | 17.586 | 20 | −75978.71454 | 6.6844 7.1002 | 0.001 | 0.0066 |
| Our DFT code | r2scan+rvv10 (spin) | 500 | K8Cr2Ir4O16 | 17.586 | 68 | −75978.71456 | 6.6845 7.1001 | 0.001 | 0.0066 |
| Our DFT code | r2scan+rvv10 (spin) | 500 | K8Cr2Ir4O16 | 17.586 | 37 | −75978.71459 | 6.6813 7.1014 | 0.001 | 0.0066 |
| Our DFT code | r2scan+rvv10 (spin) | 500 | K8Cr2Ir4O16 | 17.663 | 37 | −75978.70498 | 6.6598 7.0848 | −0.126 | 0.0007 |
| Our DFT code | r2scan+rvv10 (spin) | 500 | K8Cr2Ir4O16 | 17.882 | 37 | −75978.68678 | 6.5128 6.9286 | −0.776 | 0.0009 |
| Our DFT code | r2scan+rvv10 (spin) | 500 | K8Cr2Ir4O16 | 17.785 | 37 | −75978.69170 | 6.6019 7.0247 | −0.124 | 0.0013 |
| Our DFT code | r2scan+rvv10 (spin) | 500 | K8Cr2Ir4O16 | 17.662 | 37 | −75978.70314 | 6.6567 7.0774 | −0.159 | 0.0017 |
| Our DFT code | r2scan+rvv10 (spin) | 500 | K8Cr2Ir4O16 | 17.595 | 37 | −75978.70758 | 6.6908 7.1155 | −0.147 | 0.0015 |
| Our DFT code | r2scan+rvv10 (spin) | 500 | K8Cr2Ir4O16 | 17.602 | 37 | −75978.60108 | 6.7344 7.1767 | −0.464 | 0.0018 |
| Our DFT code | r2scan+rvv10 (spin) | 500 | K8Cr2Ir4O16 | 17.678 | 37 | −75978.60294 | 6.6892 7.1290 | −0.551 | 0.0013 |
| Our DFT code | r2scan+rvv10 (spin) | 500 | K8Cr2Ir4O16 | 17.748 | 37 | −75978.33646 | 6.7062 7.1592 | −0.816 | 0.0021 |
| Our DFT code | r2scan+rvv10 (spin) | 500 | K8Cr2Ir4O16 | 17.715 | 37 | −75978.35259 | 6.7210 7.1726 | −0.814 | 0.0007 |
| Our DFT code | r2scan+rvv10 (spin) | 500 | K8Cr2Ir4O16 | 17.635 | 37 | −75978.35640 | 6.7660 7.2173 | −0.722 | 0.0012 |
| Our DFT code | r2scan+rvv10 (spin) | 500 | K8Cr2Ir4O16 | 17.627 | 37 | −75978.35642 | 6.7706 7.2220 | −0.712 | 0.0016 |
| Our DFT code | r2scan+rvv10 (spin) | 500 | K8Cr2Ir4O16 | 17.504 | 37 | −75978.10491 |  | −0.844 | 0.0019 |
| Our DFT code | r2scan+rvv10 (spin) | 500 | K8Cr2Ir4O16 | 17.445 | 37 | −75978.11103 |  | −0.707 | 0.0013 |
| Our DFT code | r2scan+rvv10 (spin) | 500 | K8Cr2Ir4O16 | 17.540 | 37 | −75978.11193 |  | −0.815 | 0.0010 |
| Our DFT code | r2scan+rvv10 (spin) | 500 | K8Cr2Ir4O16 | 17.513 | 37 | −75978.11174 |  | −0.787 | 0.0015 |
| Our DFT code | r2scan+rvv10 (spin) | 500 | K8Cr2Ir4O16 | 17.320 | 37 | −75977.81111 |  | −0.663 | 0.0015 |
| Our DFT code | r2scan+rvv10 (spin) | 500 | K8Cr2Ir4O16 | 17.749 | 37 | −75977.81965 |  | −1.159 | 0.0017 |
| Our DFT code | r2scan+rvv10 (spin) | 500 | K8Cr2Ir4O16 | 17.669 | 37 | −75977.82272 |  | −1.027 | 0.0017 |
| Our DFT code | r2scan+rvv10 (spin) | 500 | K8Cr2Ir4O16 | 17.658 | 37 | −75977.82445 |  | −0.996 | 0.0021 |
| Our DFT code | r2scan+rvv10 (spin) | 500 | K8Cr2Ir4O16 | 17.637 | 37 | −75977.83009 |  | −0.891 | 0.0013 |
| Our DFT code | r2scan+rvv10 (spin) | 500 | K8Cr2Ir4O16 | 17.551 | 37 | −75977.87866 |  | −0.533 | 0.0002 |
| Our DFT code | r2scan+rvv10 (spin) | 500 | K8Cr2Ir4O16 | 17.445 | 37 | −75977.94614 |  | −0.151 | 0.0010 |
| Our DFT code | r2scan+rvv10 (spin) | 500 | K8Cr2Ir4O16 | 17.358 | 37 | −75978.01370 |  | −0.066 | 0.0007 |
| Our DFT code | r2scan+rvv10 (spin) | 500 | K8Cr2Ir4O16 | 17.254 | 37 | −75978.07204 |  | −0.032 | 0.0014 |
| Our DFT code | r2scan+rvv10 (spin) | 500 | K8Cr2Ir4O16 | 17.322 | 37 | −75978.10534 |  | −0.094 | 0.0009 |
| Our DFT code | r2scan+rvv10 (spin) | 500 | K8Cr2Ir4O16 | 17.528 | 37 | −75978.18756 |  | −0.247 | 0.0014 |
| Our DFT code | r2scan+rvv10 (spin) | 500 | K8Cr2Ir4O16 | 17.995 | 37 | −75978.27063 |  | −0.536 | 0.0006 |
| Our DFT code | r2scan+rvv10 (spin) | 500 | K8Cr2Ir4O16 | 18.144 | 37 | −75978.27920 |  | −0.612 | 0.0013 |
| Our DFT code | r2scan+rvv10 (spin) | 500 | K8Cr2Ir4O16 | 17.770 | 37 | −75977.51059 |  | −1.177 | 0.0021 |
| Our DFT code | r2scan+rvv10 (spin) | 500 | K8Cr2Ir4O16 | 17.770 | 74 | −75977.51046 |  | −1.177 | 0.0027 |
| Our DFT code | r2scan+rvv10 (spin) | 500 | K8Cr2Ir4O16 | 17.674 | 74 | −75977.61252 |  | −0.703 | 0.0022 |
| Our DFT code | r2scan+rvv10 (spin) | 500 | K8Cr2Ir4O16 | 17.809 | 37 | −75977.73605 |  | −0.561 | 0.0056 |
| Our DFT code | r2scan+rvv10 (spin) | 500 | K8Cr2Ir4O16 | 17.932 | 37 | −75977.86032 |  | −0.795 | 0.0020 |
| Our DFT code | r2scan+rvv10 (spin) | 500 | K8Cr2Ir4O16 | 18.195 | 37 | −75977.98046 |  | −0.813 | 0.0067 |
| Our DFT code | r2scan+rvv10 (spin) | 500 | K8Cr2Ir4O16 | 18.431 | 37 | −75978.00172 |  | −0.786 | 0.0115 |
| Our DFT code | r2scan+rvv10 (spin) | 500 | K8Cr2Ir4O16 | 18.497 | 37 | −75978.00196 |  | −0.850 | 0.0061 |
| Our DFT code | r2scan+rvv10 (spin) | 500 | K8Cr2Ir4O16 | 18.524 | 37 | −75978.00173 |  | −0.880 | 0.0080 |
| Our DFT code | r2scan+rvv10 (spin) | 500 | K8Cr2Ir4O16 | 18.560 | 37 | −75978.00002 |  | −0.911 | 0.0054 |
| Our DFT code | r2scan+rvv10 (spin) | 500 | K8Cr2Ir4O16 | 17.598 | 37 | −75977.97483 |  | −0.921 | 0.0019 |
| Our DFT code | r2scan+rvv10 (spin) | 500 | K8Cr2Ir4O16 | 17.566 | 37 | −75977.97470 |  | −0.896 | 0.0022 |
| Our DFT code | r2scan+rvv10 (spin) | 500 | K8Cr2Ir4O16 | 18.179 | 37 | −75977.70744 |  | −0.519 | 0.0019 |
| Our DFT code | r2scan+rvv10 (spin) | 500 | K8Cr2Ir4O16 | 18.179 | 37 | −75977.70746 |  | −0.511 | 0.0008 |
| Our DFT code | r2scan+rvv10 | 500 | K8Cr2Ir4O16 | 18.179 | 44 | −75977.70599 |  | −0.507 | 0.0035 |
| Our DFT code | r2scan+rvv10 | 500 | K8Cr2Ir4O16 | 18.053 | 44 | −75977.83038 |  | −0.592 | 0.0043 |
| Our DFT code | r2scan+rvv10 | 500 | K8Cr2Ir4O16 | 18.247 | 44 | −75977.94449 |  | −0.784 | 0.0074 |
| Our DFT code | r2scan+rvv10 | 500 | K8Cr2Ir4O16 | 18.413 | 44 | −75977.97092 |  | −0.797 | 0.0054 |
| Our DFT code | r2scan+rvv10 | 500 | K8Cr2Ir4O16 | 18.440 | 44 | −75977.96981 |  | −0.838 | 0.0117 |
| Our DFT code | r2scan+rvv10 | 500 | K8Cr2Ir4O16 | 18.441 | 44 | −75977.97081 |  | −0.832 | 0.0100 |
| Our DFT code | r2scan+rvv10 | 500 | K8Cr2Ir4O16 | 18.438 | 44 | −75977.97030 |  | −0.829 | 0.0047 |
| Our DFT code | r2scan+rvv10 (spin) | 500 | K8Cr2Ir4O16 | 17.619 | 37 | −75977.90052 |  | −0.964 | 0.0005 |
| Our DFT code | r2scan+rvv10 (spin) | 500 | K8Cr2Ir4O16 | 18.116 | 37 | −75977.78165 |  | −0.624 | 0.0122 |
| Our DFT code | r2scan+rvv10 (spin) | 500 | K8Cr2Ir4O16 | 18.116 | 37 | −75977.78172 |  | −0.602 | 0.0036 |
| Our DFT code | r2scan+rvv10 | 500 | K8Cr2Ir4O16 | 18.116 | 44 | −75977.78033 |  | −0.586 | 0.0031 |
| Our DFT code | r2scan+rvv10 | 500 | K8Cr2Ir4O16 | 17.969 | 44 | −75977.90189 |  | −0.591 | 0.0068 |
| Our DFT code | r2scan+rvv10 | 500 | K8Cr2Ir4O16 | 18.111 | 44 | −75978.01344 |  | −0.696 | 0.0077 |
| Our DFT code | r2scan+rvv10 | 500 | K8Cr2Ir4O16 | 18.324 | 44 | −75978.04185 |  | −0.740 | 0.0106 |
| Our DFT code | r2scan+rvv10 | 500 | K8Cr2Ir4O16 | 18.369 | 44 | −75978.03822 |  | −0.807 | 0.0106 |
| Our DFT code | r2scan+rvv10 | 500 | K8Cr2Ir4O16 | 18.362 | 44 | −75978.03997 |  | −0.791 | 0.0026 |
